# A pull to the peak of the stress for S354: Cs7K6Rb7Tl7N9

Its self-consistent runs, the preliminary ones and those for corrections included. Energies and band edges depend on the cutoff and k-points, and different programs and functionals share no zero
| Program | Functional | Cutoff (eV) | Cell | Å³/atom | k-points | Energy (eV) | Pressure (GPa) | Largest force (eV/Å) |
| --- | --- | --- | --- | --- | --- | --- | --- | --- |
| Our DFT code | r2scan+rvv10 | 500 | Cs7Rb7K6Tl7N9 | 46.206 | 16 | −155623.96902 | −0.000 | 0.0012 |
| Our DFT code | r2scan+rvv10 | 500 | Cs7Rb7K6Tl7N9 | 46.206 | 31 | −155623.96964 | −0.001 | 0.0140 |
| Our DFT code | r2scan+rvv10 | 500 | Cs7Rb7K6Tl7N9 | 46.408 | 26 | −155623.97160 | −0.035 | 0.0017 |
| Our DFT code | r2scan+rvv10 | 500 | Cs7Rb7K6Tl7N9 | 46.873 | 26 | −155623.96487 | −0.092 | 0.0020 |
| Our DFT code | r2scan+rvv10 | 500 | Cs7Rb7K6Tl7N9 | 46.873 | 26 | −155623.96860 | −0.074 | 0.0020 |
| Our DFT code | r2scan+rvv10 | 500 | Cs7Rb7K6Tl7N9 | 46.405 | 26 | −155623.96902 | −0.045 | 0.0011 |
| Our DFT code | r2scan+rvv10 | 500 | Cs7Rb7K6Tl7N9 | 46.405 | 26 | −155623.97096 | −0.037 | 0.0006 |
| Our DFT code | r2scan+rvv10 | 500 | Cs7Rb7K6Tl7N9 | 46.405 | 26 | −155623.96838 | −0.037 | 0.0007 |
| Our DFT code | r2scan+rvv10 | 500 | Cs7Rb7K6Tl7N9 | 46.416 | 26 | −155623.97195 | −0.034 | 0.0028 |
| Our DFT code | r2scan+rvv10 | 500 | Cs7Rb7K6Tl7N9 | 47.016 | 26 | −155623.90116 | −0.131 | 0.0008 |
| Our DFT code | r2scan+rvv10 | 500 | Cs7Rb7K6Tl7N9 | 46.676 | 26 | −155623.90770 | −0.103 | 0.0014 |
| Our DFT code | r2scan+rvv10 | 500 | Cs7Rb7K6Tl7N9 | 46.655 | 26 | −155623.90804 | −0.098 | 0.0024 |
| Our DFT code | r2scan+rvv10 | 500 | Cs7Rb7K6Tl7N9 | 46.893 | 26 | −155623.74649 | −0.146 | 0.0007 |
| Our DFT code | r2scan+rvv10 | 500 | Cs7Rb7K6Tl7N9 | 47.119 | 26 | −155623.74810 | −0.171 | 0.0013 |
| Our DFT code | r2scan+rvv10 | 500 | Cs7Rb7K6Tl7N9 | 47.503 | 26 | −155623.51709 | −0.217 | 0.0019 |
| Our DFT code | r2scan+rvv10 | 500 | Cs7Rb7K6Tl7N9 | 47.605 | 26 | −155623.51860 | −0.224 | 0.0013 |
| Our DFT code | r2scan+rvv10 | 500 | Cs7Rb7K6Tl7N9 | 47.604 | 26 | −155623.51873 | −0.222 | 0.0014 |
| Our DFT code | r2scan+rvv10 | 500 | Cs7Rb7K6Tl7N9 | 48.013 | 26 | −155623.25216 | −0.245 | 0.0005 |
| Our DFT code | r2scan+rvv10 | 500 | Cs7Rb7K6Tl7N9 | 48.082 | 26 | −155623.25252 | −0.242 | 0.0009 |
| Our DFT code | r2scan+rvv10 | 500 | Cs7Rb7K6Tl7N9 | 48.054 | 26 | −155623.25250 | −0.241 | 0.0022 |
| Our DFT code | r2scan+rvv10 | 500 | Cs7Rb7K6Tl7N9 | 48.427 | 26 | −155623.07052 | −0.149 | 0.0013 |
| Our DFT code | r2scan+rvv10 | 500 | Cs7Rb7K6Tl7N9 | 49.193 | 26 | −155623.09140 | −0.234 | 0.0006 |
| Our DFT code | r2scan+rvv10 | 500 | Cs7Rb7K6Tl7N9 | 49.237 | 26 | −155623.09327 | −0.240 | 0.0014 |
| Our DFT code | r2scan+rvv10 | 500 | Cs7Rb7K6Tl7N9 | 49.280 | 26 | −155623.09332 | −0.245 | 0.0007 |
| Our DFT code | r2scan+rvv10 | 500 | Cs7Rb7K6Tl7N9 | 50.445 | 26 | −155622.93122 | −0.165 | 0.0021 |
| Our DFT code | r2scan+rvv10 | 500 | Cs7Rb7K6Tl7N9 | 49.909 | 26 | −155623.00168 | −0.111 | 0.0004 |
| Our DFT code | r2scan+rvv10 | 500 | Cs7Rb7K6Tl7N9 | 49.481 | 26 | −155623.07583 | −0.015 | 0.0013 |
| Our DFT code | r2scan+rvv10 | 500 | Cs7Rb7K6Tl7N9 | 50.068 | 26 | −155623.08415 | −0.068 | 0.0004 |
| Our DFT code | r2scan+rvv10 | 500 | Cs7Rb7K6Tl7N9 | 50.460 | 26 | −155623.08687 | −0.103 | 0.0005 |
| Our DFT code | r2scan+rvv10 | 500 | Cs7Rb7K6Tl7N9 | 50.481 | 26 | −155623.08701 | −0.103 | 0.0012 |
